# Searches of neighbouring compositions: Sc2Ti3Si3H30

DFT here is VASP in r²SCAN+rVV10. “The potential” is a learned interatomic potential.

ScTiH6, as DFT relaxed it:
C2; a 15.179, b 5.618, c 9.749, α 90.0, β 129.9, γ 90.0
Sc 4c 0.001 0.334 0.668
Sc 2a 0.000 0.331 0.000
Sc 4c 0.001 0.833 0.834
Sc 2b 0.000 0.835 0.500
Ti 4c 0.749 0.662 0.074
Ti 4c 0.750 0.157 0.259
Ti 4c 0.251 0.680 0.583
H 4c 0.766 0.500 0.266
H 2a 0.000 0.998 0.000
H 4c 0.788 0.999 0.127
H 4c 0.986 0.499 0.152
H 4c 0.680 0.306 0.017
H 4c 0.680 0.836 0.167
H 4c 0.173 0.372 0.874
H 4c 0.088 0.679 0.746
H 4c 0.087 0.176 0.597
H 4c 0.086 0.153 0.919
H 2b 0.000 0.501 0.500
H 4c 0.294 0.000 0.622
H 4c 0.989 0.000 0.656
H 4c 0.172 0.260 0.507
H 4c 0.172 0.873 0.629
H 4c 0.679 0.354 0.359
H 4c 0.085 0.173 0.246
H 4c 0.586 0.169 0.093
H 4c 0.087 0.651 0.418
Sc has 11 H at 1.87–2.20 Å; Ti has 10 H at 1.86–2.16 Å.

The relaxation of ScTiH6 on the coarser k-mesh, printed by the script:
step   energy/eV  volume/Å³  force/(eV/Å)  pressure/GPa  cycles
   1  -316.52603    316.203        0.1735         0.971      11
   2  -316.56331    318.669        0.0979         0.063      12
   3  -316.56682    319.022        0.0284        -0.138      12

VASP's OSZICAR for ScTiH6, on the final 7×5×5 k-mesh:
       N       E                     dE             d eps       ncg     rms          rms(c)
DAV:   1    -0.317286071628E+03   -0.31729E+03   -0.49757E+00 38848   0.153E+01    0.674E+00
DAV:   2    -0.320196807754E+03   -0.29107E+01   -0.16174E+01 40776   0.278E+01    0.126E+01
DAV:   3    -0.316591300150E+03    0.36055E+01   -0.17866E+00 39192   0.165E+01    0.336E+00
DAV:   4    -0.316611424163E+03   -0.20124E-01   -0.44117E-01 42256   0.412E+00    0.176E+00
DAV:   5    -0.316591372477E+03    0.20052E-01   -0.12670E-01 44088   0.295E+00    0.120E+00
DAV:   6    -0.316608208064E+03   -0.16836E-01   -0.19583E-01 43528   0.291E+00    0.156E+00
DAV:   7    -0.316580084568E+03    0.28123E-01   -0.10109E-01 41056   0.197E+00    0.311E-01
DAV:   8    -0.316582411616E+03   -0.23270E-02   -0.70778E-03 42208   0.564E-01    0.145E-01
DAV:   9    -0.316582447433E+03   -0.35817E-04   -0.10685E-03 41200   0.270E-01    0.419E-02
DAV:  10    -0.316582463170E+03   -0.15738E-04   -0.30470E-04 40760   0.978E-02    0.240E-02
DAV:  11    -0.316582465103E+03   -0.19322E-05   -0.39178E-05 31248   0.696E-02
   1 F= -.31658247E+03 E0= -.31655454E+03  d E =-.558555E-01

TiH3, as DFT relaxed it:
P63/m; a 4.794, b 4.794, c 2.853, α 90.0, β 90.0, γ 120.0
Ti 2d 0.333 0.667 0.750
H 6h 0.695 0.088 0.750
Ti has 9 H at 1.89–1.90 Å; Ti–Ti contacts of 2.85 Å.

The relaxation of TiH3 on the coarser k-mesh, printed by the script:
step  energy/eV  volume/Å³  force/(eV/Å)  pressure/GPa  cycles
   1   -53.2753     56.174        0.0574         0.214       7
   2  -53.27937     56.786        0.0033        -0.142       8

VASP's OSZICAR for TiH3, on the final 12×8×8 k-mesh:
       N       E                     dE             d eps       ncg     rms          rms(c)
DAV:   1    -0.532772477515E+02   -0.53277E+02   -0.59145E-01  7600   0.730E+00    0.540E-01
DAV:   2    -0.532736226803E+02    0.36251E-02   -0.17619E-02  8084   0.325E+00    0.255E-01
DAV:   3    -0.532747071573E+02   -0.10845E-02   -0.21583E-03  8720   0.433E-01    0.162E-01
DAV:   4    -0.532751951390E+02   -0.48798E-03   -0.79444E-04  7808   0.398E-01    0.418E-02
DAV:   5    -0.532751645088E+02    0.30630E-04   -0.85376E-05  7688   0.229E-01    0.108E-02
DAV:   6    -0.532751687920E+02   -0.42833E-05   -0.17677E-05  6936   0.605E-02    0.468E-03
DAV:   7    -0.532751678122E+02    0.97983E-06   -0.77481E-07  3360   0.322E-02
   1 F= -.53275168E+02 E0= -.53268599E+02  d E =-.131367E-01

TiH2, as DFT relaxed it:
I4/mmm; a 3.187, b 3.187, c 4.167, α 90.0, β 90.0, γ 90.0
Ti 2a 0.000 0.000 0.000
H 4d 0.500 0.000 0.250
Ti has 8 H at 1.90 Å.

The relaxation of TiH2 on the coarser k-mesh, printed by the script:
step  energy/eV  volume/Å³  force/(eV/Å)  pressure/GPa  cycles
   1  -23.42497      21.57             0        -2.792       7
   2  -23.42082     20.906             0         1.291       8
   3  -23.42722     21.002             0         1.273       8
   4  -23.42872     21.159             0        -0.026       8

VASP's OSZICAR for TiH2, on the final 13×13×15 k-mesh:
       N       E                     dE             d eps       ncg     rms          rms(c)
DAV:   1    -0.234324382574E+02   -0.23432E+02   -0.23326E-01 41348   0.600E+00    0.445E-01
DAV:   2    -0.234315134274E+02    0.92483E-03   -0.40146E-03 43944   0.145E+00    0.192E-01
DAV:   3    -0.234318107634E+02   -0.29734E-03   -0.46030E-04 42288   0.194E-01    0.101E-01
DAV:   4    -0.234320189761E+02   -0.20821E-03   -0.21056E-04 42688   0.139E-01    0.143E-02
DAV:   5    -0.234320236607E+02   -0.46846E-05   -0.79517E-06 43096   0.446E-02    0.567E-03
DAV:   6    -0.234320244708E+02   -0.81005E-06   -0.42416E-07 24936   0.128E-02
   1 F= -.23432024E+02 E0= -.23429687E+02  d E =-.467545E-02

H, as DFT relaxed it:
I4/mmm; a 3.337, b 3.337, c 4.481, α 90.0, β 90.0, γ 90.0
H 4e 0.000 0.000 0.917
H–H contacts of 0.74 Å.

The relaxation of H on the coarser k-mesh, printed by the script:
step  energy/eV  volume/Å³  force/(eV/Å)  pressure/GPa  cycles
   1   -6.82535      23.56        0.0418        -0.071       6
   2   -6.82517     23.091        0.0496        -0.036       6
   3   -6.82555     24.623        0.0082        -0.163       8
   4   -6.82559     25.058        0.0033        -0.183      10
   5   -6.82563     25.383        0.0002        -0.197       8
   6   -6.82574     25.602        0.0082        -0.185       7
   7   -6.82579     25.501             0          -0.2       7
   8   -6.82585     25.142        0.0129        -0.216       7
   9   -6.82586     24.956        0.0004         -0.19       6

VASP's OSZICAR for H, on the final 12×12×14 k-mesh:
       N       E                     dE             d eps       ncg     rms          rms(c)
DAV:   1    -0.682567062122E+01   -0.68257E+01   -0.37428E-02 14716   0.824E-01    0.790E-02
DAV:   2    -0.682577607924E+01   -0.10546E-03   -0.33707E-04 18918   0.681E-02    0.543E-02
DAV:   3    -0.682588349948E+01   -0.10742E-03   -0.19390E-04 15118   0.629E-02    0.107E-02
DAV:   4    -0.682587500511E+01    0.84944E-05   -0.16418E-05 15070   0.179E-02    0.649E-03
DAV:   5    -0.682587942151E+01   -0.44164E-05   -0.47685E-06 16522   0.105E-02    0.102E-03
DAV:   6    -0.682587900385E+01    0.41766E-06   -0.10377E-07 16858   0.145E-03
   1 F= -.68258790E+01 E0= -.68258790E+01  d E =-.757493E-16

The lowest states of the two searches for TiH3, in the potential:
group  atoms  Å³/atom  meV/atom
P63/m      8     7.02       0.0
P63/m      8     7.02       0.0
I4/m      16     6.37      11.5
I4/m      16     6.37      11.5
P1        32     6.51      11.7
P1        32     6.51      16.2
P1        32     6.51      16.2
P1        32     6.50      17.8
P1        32     6.46      18.6
P1        32     6.46      19.5
P1        32     6.48      20.1
Imm2      12     6.76      20.2

The lowest of them:
P63/m; a 4.782, b 4.782, c 2.836, α 90.0, β 90.0, γ 120.0
Ti 2d 0.333 0.667 0.750
H 6h 0.700 0.088 0.750
Ti has 9 H at 1.90 Å; Ti–Ti contacts of 2.84 Å.

The lowest states of the two searches for TiH4, in the potential:
group  atoms  Å³/atom  meV/atom
P1        10     9.50       0.0
P1        10     9.52       0.0
P1        10     9.63       0.4
P1        20     9.75       0.8
P1        20     8.57       1.8
P1        20     9.22       2.0
P1        20     8.35       2.2
P1        20     9.27       2.2
P1        20     8.34       2.3
P21/c     20     7.17       4.0
P21/c     20     7.17       4.0
P1        20     7.88       5.3

The lowest of them:
P1; a 2.945, b 2.945, c 12.753, α 90.2, β 96.3, γ 120.0
Ti 0.160 0.949 0.086
Ti 0.356 0.544 0.873
H 0.062 0.898 0.933
H 0.642 0.186 0.799
H 0.373 0.047 0.395
H 0.249 0.145 0.355
H 0.173 0.425 0.564
H 0.101 0.552 0.604
H 0.455 0.596 0.026
H 0.874 0.308 0.160
Ti has 7 H at 1.86–1.94 Å; H–H contacts of 0.74 Å; Ti–Ti contacts of 2.94–2.95 Å.

The lowest states of the two searches for ScTiH6, in the potential:
group  atoms  Å³/atom  meV/atom
C2        48     6.59       0.0
C2        48     6.59       0.0
P321      24     6.59       0.1
P321      24     6.59       0.1
P1        48     6.56       0.1
P31m      24     6.57       0.4
P31m      24     6.57       0.4
Pca21     32     6.58       1.4
Pca21     32     6.58       1.4
P1        48     6.55       1.6
P1        48     6.55       1.6
P1        48     6.56       2.4

The lowest of them:
C2; a 15.124, b 5.612, c 9.729, α 90.0, β 130.0, γ 90.0
Sc 4c 0.001 0.334 0.667
Sc 2a 0.000 0.331 0.000
Sc 4c 0.001 0.833 0.834
Sc 2b 0.000 0.834 0.500
Ti 4c 0.748 0.665 0.072
Ti 4c 0.749 0.153 0.257
Ti 4c 0.252 0.681 0.582
H 4c 0.765 0.500 0.265
H 2a 0.000 0.998 0.000
H 4c 0.793 0.999 0.133
H 4c 0.986 0.499 0.153
H 4c 0.679 0.299 0.016
H 4c 0.679 0.841 0.164
H 4c 0.171 0.374 0.878
H 4c 0.088 0.677 0.744
H 4c 0.087 0.180 0.597
H 4c 0.085 0.150 0.920
H 2b 0.000 0.501 0.500
H 4c 0.298 0.000 0.626
H 4c 0.990 0.000 0.657
H 4c 0.171 0.257 0.505
H 4c 0.171 0.876 0.626
H 4c 0.178 0.856 0.361
H 4c 0.084 0.171 0.243
H 4c 0.585 0.172 0.092
H 4c 0.087 0.649 0.420
Sc has 11 H at 1.87–2.19 Å; Ti has 10 H at 1.85–2.21 Å.

The lowest states of the two searches for ScTiH7, in the potential:
group  atoms  Å³/atom  meV/atom
P-1       18     7.53       0.0
P-1       18     7.53       0.0
P21/m     18     6.73       0.5
P21/m     18     6.72       0.5
Cc        18     7.56       3.2
Cc        18     7.56       3.2
P1        18     7.76       4.4
P1        36     8.05       5.3
P-1       18     8.07       5.4
P1        18     6.71       7.1
Pm        18     6.61       7.5
C2        18     8.02       8.4

The lowest of them:
P-1; a 5.000, b 5.184, c 5.775, α 89.4, β 64.9, γ 88.3
Sc 2i 0.757 0.747 0.970
Ti 2i 0.946 0.248 0.664
H 2i 0.107 0.632 0.035
H 2i 0.343 0.880 0.062
H 2i 0.061 0.594 0.632
H 2i 0.773 0.934 0.619
H 2i 0.915 0.005 0.205
H 2i 0.704 0.709 0.339
H 2i 0.383 0.534 0.214
Sc has 11 H at 2.01–2.29 Å; Ti has 9 H at 1.76–1.94 Å.
